# Thermal conductivity of the lattice: Hf8GaMo4, polymorph F2

The DFT runs are in VASP (r²SCAN+rVV10).

Hf8GaMo4 is treated as an alloy, with no charges.

Thermal conductivity of the lattice of polymorph F2, from three-phonon and isotope scattering in the learned potential (phono3py, relaxation times, with the terms between branches)
Polymorph F2's values are those of ordering F2-1 (C2/m, 26 atoms) alone. It stands for 100% of the weight at 300 K, which is its own and that of any other orderings that weren't calculated and are assigned to it. It is periodic, so disorder among the sites isn't included.
| T (K) | Mean over directions (W/(m K)) | Share from coherence between branches |
| --- | --- | --- |
| 100 | 11.5 | 1% |
| 200 | 5.43 | 4% |
| 300 | 3.69 | 7% |
| 600 | 2.01 | 14% |
| 900 | 1.46 | 21% |

At 300 K, in W/(m K)
| Mean | Error bar | Along a | Along b | Along c | Mean with 30 nm grains |
| --- | --- | --- | --- | --- | --- |
| 3.7 | ±2.3 | 2.97 | 5.20 | 2.91 | 2.12 |

Sources of the error bar of F2, added in quadrature
| Source | Arithmetic | Change (W/(m K)) |
| --- | --- | --- |
| Mesh, carried on to an endless one | (3.694 − 2.843)/(∛(234/88) − 1) | 2.208 |
| Range of the constants | 2.970 − 2.843 | 0.127 |
| The potential against DFT, in the particle part | 3.445 × (0.96²/1.02^3.5 − 1) | −0.483 |
| The potential against DFT, in the coherence | 0.249 × (1/√1.02 − 1) | −0.002 |

Diffusivity κ/C and effusivity √(κC) of F2, from the mean conductivity and the harmonic heat capacity
| T (K) | κ (W/(m K)) | C (MJ/(m³ K)) | Diffusivity (mm²/s) | Effusivity (W √s/(m² K)) |
| --- | --- | --- | --- | --- |
| 100 | 11.5 | 1.61 | 7.12 | 4290 |
| 300 | 3.69 | 2.08 | 1.78 | 2770 |
| 600 | 2.01 | 2.13 | 0.945 | 2070 |

The modes of F2 at 300 K, with medians weighted by the heat carried as particles
| Median frequency (THz) | Speed (km/s) | Lifetime (ps) | Mean free path (nm) |
| --- | --- | --- | --- |
| 1.6 | 1.72 | 13 | 21 |

Anharmonicity of F2
| T (K) | Width ÷ frequency, capped at 100%, mean by heat capacity | Heat capacity in overdamped modes | Anharmonic share of the rms force |
| --- | --- | --- | --- |
| 100 | 0.2% | 0.0% | 10% |
| 300 | 0.7% | 0.0% | 16% |
| 600 | 1.4% | 0.0% | 22% |

The potential's forces over r²SCAN+rVV10's, in a shaken cell of F2
| Part | Ratio | Rms miss |
| --- | --- | --- |
| Harmonic | 1.02 | 7% |
| Anharmonic | 0.96 | 24% |

Limits and warnings
The bar is the mean's alone, and covers the mesh and the range of the third-order constants, and the potential's difference from DFT. It doesn't cover the harmonic supercell's size, four-phonon scattering, the shift of frequencies with temperature or defects, which may matter more.
In F2 a coarser mesh changes the value at 300 K by −23%, so it isn't converged to better than that.
This is the lattice's part alone. If it is a metal, as in the DFT that relaxed it, the electrons carry heat too and scatter the phonons, and both are left out.
The values are for a perfect crystal, and assume that the phase survives at each temperature.

Wall time and hardware
The test of anharmonicity, the third-order constants and phono3py's three runs, in the learned potential, for F2 (26 atoms in the cell): 505 s on one H100 and 20 CPU cores, both shared with up to five other calculations.
Three self-consistent points with forces in r²SCAN+rVV10 (VASP, without symmetry), for F2 (26 atoms in the cell): 123 min on 60 CPU cores.


